# The study of a defect for F1-1: Sr2SnB12O21

Its self-consistent runs, the preliminary ones and those for corrections included. Energies and band edges depend on the cutoff and k-points, and different programs and functionals share no zero. A gap that is reported also takes in k-points off these meshes
| Program | Functional | Cutoff (eV) | Cell | Å³/atom | k-points | Energy (eV) | Band edges on its mesh (eV) | Pressure (GPa) | Largest force (eV/Å) |
| --- | --- | --- | --- | --- | --- | --- | --- | --- | --- |
| Our DFT code | r2scan+rvv10 | 500 | Sr2Sn1B12O21 | 8.417 | 19 | −26997.44477 | 8.0632 13.2472 | −0.161 | 0.0753 |
| Our DFT code | r2scan+rvv10 | 500 | Sr2Sn1B12O21 | 8.415 | 19 | −26997.44590 | 8.0810 13.2634 | −0.006 | 0.0046 |
| Our DFT code | r2scan+rvv10 | 500 | Sr2Sn1B12O21 | 8.415 | 74 | −26997.44587 | 8.0995 13.1554 | −0.006 | 0.0046 |
| Our DFT code | r2scan (the frozen core as stored) | 500 | Sr2Sn1B12O21 | 8.415 | 19 | −27008.95625 | 8.0855 13.3068 | 1.114 | 0.0566 |
| Our DFT code | r2scan (the frozen core as stored) | 500 | Sr2Sn1B12O21 | 8.415 | 74 | −27008.95623 | 8.1037 13.2006 | 1.115 | 0.0568 |
| Our DFT code | r2scan (the frozen core as stored) | 500 | Sr2Sn1B12O21 | 8.415 | 74 | −27008.95623 | 8.1037 13.2006 |  |  |
| Our DFT code | hse06 (the frozen core as stored) | 500 | Sr2Sn1B12O21 | 8.415 | 10 | −26944.94877 | 7.4785 13.5425 |  |  |
| Our DFT code | r2scan (the frozen core as stored) | 500 | Sr2Sn1B12O21 | 8.415 | 38 | −27008.95624 | 8.0941 13.2416 | 1.115 | 0.0567 |
| VASP | r2scan | 420 | Sr2Sn1B12O21 | 8.415 | 38 | −364.88533 |  | −1.157 | 0.0535 |
| VASP | r2scan+rvv10 | 420 | Sr2Sn1B12O21 | 8.415 | 38 | −360.38698 |  | −2.348 | 0.0724 |
| Our DFT code | r2scan | 500 | Sr2Sn1B12O21 | 8.415 | 19 | −27008.92739 | 8.0902 13.3099 | 1.230 | 0.0482 |
| Our DFT code | r2scan | 500 | Sr2Sn1B12O21 | 8.415 | 74 | −27008.92736 | 8.1084 13.2035 | 1.230 | 0.0482 |
| Our DFT code | r2scan | 500 | Sr2Sn1B12O21 | 8.415 | 19 | −27008.92739 | 8.0902 13.3099 |  |  |
| VASP | r2scan+rvv10 | 420 | B12 | 7.224 | 32 | −87.84934 |  | 0.041 | 0.0627 |
| VASP | r2scan+rvv10 | 420 | Si2 | 20.168 | 22 | −17.40455 |  | −0.678 | 0.0000 |
| VASP | r2scan+rvv10 | 420 | Sn2 | 35.394 | 35 | −48.67531 |  | −0.594 | 0.0000 |
| VASP | r2scan+rvv10 | 420 | Sr1 | 56.701 | 45 | −14.82894 |  | −0.125 | 0.0000 |
| Our DFT code | r2scan+rvv10 (spin) | 500 | Sn2B8O14 | 8.520 | 18 | −21301.99368 | 8.4536 12.5588 | −0.751 | 0.0876 |
| Our DFT code | r2scan+rvv10 | 500 | Sn2B8O14 | 8.454 | 13 | −21302.00247 | 8.6428 12.6621 | 0.062 | 0.0158 |
| Our DFT code | r2scan+rvv10 | 500 | Sn2B8O14 | 8.454 | 48 | −21302.00247 | 8.6150 12.6621 | 0.062 | 0.0158 |
| Our DFT code | r2scan+rvv10 (spin) | 500 | Sr2B8O14 | 8.378 | 18 | −16346.83860 | 7.1863 15.1629 | −0.948 | 0.0768 |
| Our DFT code | r2scan+rvv10 | 500 | Sr2B8O14 | 8.300 | 13 | −16346.84992 | 7.3044 15.3671 | 0.027 | 0.0090 |
| Our DFT code | r2scan+rvv10 | 500 | Sr2B8O14 | 8.300 | 48 | −16346.84996 | 7.3239 15.3671 | 0.027 | 0.0090 |
| Our DFT code | r2scan+rvv10 (spin) | 500 | B4O6 | 7.431 | 30 | −4045.40349 | 5.5410 14.8335 | −0.902 | 0.0342 |
| Our DFT code | r2scan+rvv10 | 500 | B4O6 | 7.392 | 24 | −4045.40550 | 5.6008 14.9559 | 0.064 | 0.0359 |
| Our DFT code | r2scan+rvv10 | 500 | B4O6 | 7.392 | 92 | −4045.40548 | 5.5974 14.9559 | 0.064 | 0.0359 |
| Our DFT code | r2scan+rvv10 (spin) | 500 | Si3O6 | 12.652 | 19 | −5337.09264 | 2.0017 8.5000 | −0.926 | 0.0252 |
| Our DFT code | r2scan+rvv10 | 500 | Si3O6 | 12.435 | 13 | −5337.10294 | 2.1479 8.7227 | −0.182 | 0.0295 |
| Our DFT code | r2scan+rvv10 | 500 | Si3O6 | 12.435 | 55 | −5337.10295 | 2.1681 8.7227 | −0.182 | 0.0295 |

Its other runs
| Program | Run | Functional | Cutoff or basis | Atoms | k-mesh | Charge | Energy (eV) | Levels round the gap (eV) |
| --- | --- | --- | --- | --- | --- | --- | --- | --- |
| VASP | supercell | pbesol | 420 eV | 108 | one point |  | −882.92300 | 3.916 3.925 8.739 8.874 |
| VASP | supercell | pbesol | 420 eV | 108 | one point | +1 | −887.26175 | 4.056 4.107 8.899 9.046 |
| VASP | supercell | pbesol | 420 eV | 108 | one point | +1 | −886.83144 | 4.041 4.117 8.851 9.013 |
| VASP | supercell | pbesol | 420 eV | 108 | one point | +1 | −886.74253 | 4.069 4.137 8.733 9.026 |
| VASP | supercell | pbesol | 420 eV | 108 | one point | -1 | −871.44149 | 3.997 7.050 8.705 8.942 |
| VASP | supercell | pbesol | 420 eV | 108 | one point | -1 | −871.44547 | 4.001 7.065 8.710 8.950 |
| VASP | supercell | pbesol | 420 eV | 108 | one point | -1 | −870.30723 | 4.083 7.177 8.640 8.821 |
| VASP | supercell | pbesol | 420 eV | 108 | one point | -1 | −871.44271 | 4.000 7.052 8.705 8.947 |
| VASP | supercell | pbesol | 420 eV | 108 | one point | -1 | −870.29399 | 4.086 7.215 8.639 8.811 |
| VASP | supercell | pbesol | 420 eV | 108 | one point | -3 | −853.97873 | 7.179 8.759 9.014 9.053 |
| VASP | supercell | pbesol | 420 eV | 108 | one point | -3 | −854.14643 | 6.253 7.566 8.743 8.862 |
| VASP | supercell | pbesol | 420 eV | 108 | one point | -3 | −852.93062 | 7.175 8.445 8.694 8.901 |
| VASP | supercell | pbesol | 420 eV | 108 | one point | -3 | −853.97499 | 7.168 8.761 9.017 9.067 |
| VASP | supercell | pbesol | 420 eV | 108 | one point | -3 | −852.86242 | 7.029 8.818 9.004 9.093 |
| VASP | supercell | pbesol | 420 eV | 108 | one point | +1 | −887.26171 | 4.071 4.115 8.914 9.072 |
| VASP | supercell | pbesol | 420 eV | 108 | one point | -2 | −862.81982 | 7.135 8.573 8.826 8.931; 4.012 7.273 8.914 9.083 |
| VASP | supercell | pbesol | 420 eV | 108 | one point | -2 | −862.14497 | 6.418 7.729 8.742 8.899; 4.044 6.675 8.351 8.764 |
| VASP | supercell | pbesol | 420 eV | 108 | one point | -2 | −862.82244 | 7.140 8.570 8.832 8.941; 4.010 7.285 8.912 9.075 |
| VASP | supercell | pbesol | 420 eV | 108 | one point |  | −878.44647 | 4.089 8.741 8.924 9.026; 4.139 4.167 9.095 9.221 |
| VASP | supercell | pbesol | 420 eV | 108 | one point |  | −878.70869 | 4.075 6.827 8.631 8.987; 3.976 4.077 7.508 8.810 |
| VASP | supercell | pbesol | 420 eV | 108 | one point |  | −878.46434 | 4.083 8.626 8.910 9.050; 4.087 4.186 8.954 9.113 |
| VASP | supercell | r2scan+rvv10 | 420 eV | 108 | one point |  | −1081.19828 | 4.004 4.016 9.280 9.423 |
| VASP | supercell | r2scan+rvv10 | 420 eV | 108 | one point | +1 | −1088.69430 | 4.169 4.210 9.468 9.630 |
| VASP | supercell | r2scan+rvv10 | 420 eV | 108 | one point | -1 | −1072.06523 | 4.075 7.298 9.219 9.476 |
| VASP | supercell | r2scan+rvv10 | 420 eV | 108 | one point | -3 | −1054.11601 | 6.328 7.753 9.308 9.422 |
| VASP | supercell | r2scan+rvv10 | 420 eV | 108 | one point | -2 | −1063.14282 | 7.441 8.719 9.378 9.494; 4.063 7.719 9.377 9.525 |
| VASP | supercell | r2scan+rvv10 | 420 eV | 108 | one point |  | −1079.75386 | 4.168 6.986 9.149 9.535; 4.061 4.170 8.269 9.396 |
| VASP | supercell distorted for a carrier | pbesol | 420 eV | 108 | one point | +1 | −885.62510 | 4.106 4.222 6.384 7.888 |
| VASP | supercell distorted for a carrier | pbesol | 420 eV | 108 | one point | +1 | −885.64819 | 4.125 4.233 6.409 7.889 |
| VASP | supercell distorted for a carrier | r2scan+rvv10 | 420 eV | 108 | one point | +1 | −1086.89688 | 4.213 4.340 6.799 8.350 |
| VASP | supercell | pbesol | 420 eV | 108 | one point | +1 | −887.26266 | 4.070 4.106 8.910 9.063 |
| VASP | supercell | pbesol | 420 eV | 108 | one point |  | −882.91611 | 3.917 3.932 8.722 8.877 |
